# The study of a defect in HSE06 for S4: Na8Li7Ga7Cu8Br30

Its self-consistent runs, the preliminary ones and those for corrections included. Energies and band edges depend on the program, functional, cutoff and k-points. A gap that is reported also takes in k-points off these meshes. Identical rows are listed once. VASP's pressures are less well converged than its energies
| Program | Functional | Cutoff (eV) | Cell | Å³/atom | k-points | Energy (eV) | Band edges on its mesh (eV) | Pressure (GPa) | Largest force (eV/Å) |
| --- | --- | --- | --- | --- | --- | --- | --- | --- | --- |
| Our DFT code | r2scan+rvv10 | 500 | Na8Li7Cu8Ga7Br30 | 24.201 | 6 | −176714.69736 | 4.6101 6.2404 | −0.021 | 0.0526 |
| Our DFT code | r2scan+rvv10 | 500 | Na8Li7Cu8Ga7Br30 | 24.251 | 6 | −176714.76798 | 4.4905 6.1957 | −0.000 | 0.0028 |
| Our DFT code | r2scan+rvv10 | 500 | Na8Li7Cu8Ga7Br30 | 24.251 | 19 | −176714.76875 | 4.4928 6.1956 | −0.000 | 0.0030 |
| Our DFT code | r2scan (the frozen core as stored) | 500 | Na8Li7Cu8Ga7Br30 | 24.251 | 6 | −176777.43559 | 4.5087 6.2210 | 0.730 | 0.0219 |
| Our DFT code | r2scan (the frozen core as stored) | 500 | Na8Li7Cu8Ga7Br30 | 24.251 | 19 | −176777.43633 | 4.5108 6.2209 | 0.729 | 0.0219 |
| Our DFT code | r2scan (the frozen core as stored) | 500 | Na8Li7Cu8Ga7Br30 | 24.251 | 19 | −176777.43633 | 4.5108 6.2209 |  |  |
| Our DFT code | hse06 (the frozen core as stored) | 500 | Na8Li7Cu8Ga7Br30 | 24.251 | 3 | −176417.13678 | 3.7393 6.4124 |  |  |
| Our DFT code | r2scan (the frozen core as stored) | 500 | Na8Li7Cu8Ga7Br30 | 24.251 | 10 | −176777.43634 | 4.5107 6.2209 | 0.729 | 0.0219 |
| VASP | r2scan | 330 | Na8Li7Cu8Ga7Br30 | 24.251 | 10 | −674.67642 |  | 0.671 | 0.0334 |
| VASP | r2scan+rvv10 | 330 | Na8Li7Cu8Ga7Br30 | 24.251 | 10 | −660.53438 |  | −0.002 | 0.0290 |
| Our DFT code | r2scan | 500 | Na8Li7Cu8Ga7Br30 | 24.251 | 6 | −176777.41886 | 4.5120 6.2276 | 0.746 | 0.0199 |
| Our DFT code | r2scan | 500 | Na8Li7Cu8Ga7Br30 | 24.251 | 19 | −176777.41960 | 4.5141 6.2276 | 0.746 | 0.0199 |
| Our DFT code | r2scan | 500 | Na8Li7Cu8Ga7Br30 | 24.251 | 6 | −176777.41886 | 4.5120 6.2276 |  |  |
| Our DFT code | r2scan | 500 | Na8Li7Cu8Ga7Br30 | 24.251 | 7 | −176777.41936 | 4.5172 6.2276 |  |  |

Its other runs
| Program | Run | Functional | Cutoff or basis | Atoms | k-mesh | Charge | Energy (eV) | Levels round the gap (eV) |
| --- | --- | --- | --- | --- | --- | --- | --- | --- |
| VASP | supercell | pbesol | 300 eV | 60 | one point |  | −195.05285 | 1.509 1.646 3.299 3.464 |
| VASP | supercell | pbesol | 300 eV | 59 | one point | +1 | −192.49934 | 1.310 1.359 1.694 3.410 |
| VASP | supercell | pbesol | 300 eV | 59 | one point | +1 | −192.33331 | 1.272 1.322 1.599 3.306 |
| VASP | supercell | pbesol | 300 eV | 59 | one point | +1 | −192.14969 | 1.325 1.399 2.383 3.305 |
| VASP | supercell | pbesol | 300 eV | 59 | one point | +1 | −193.06814 | 1.401 1.448 2.704 3.182 |
| VASP | supercell | pbesol | 300 eV | 59 | one point | +1 | −192.50948 | 1.304 1.365 1.698 3.401 |
| VASP | supercell | pbesol | 300 eV | 59 | one point | +3 | −196.22281 | 1.388 1.557 2.190 3.130 |
| VASP | supercell | pbesol | 300 eV | 59 | one point | +3 | −196.22604 | 1.307 1.336 1.888 2.624 |
| VASP | supercell | pbesol | 300 eV | 59 | one point | +3 | −196.22423 | 1.395 1.565 2.188 3.115 |
| VASP | supercell | pbesol | 300 eV | 59 | one point | -1 | −189.47432 | 1.451 1.567 3.275 3.366 |
| VASP | supercell | pbesol | 300 eV | 59 | one point | -1 | −189.47052 | 1.440 1.565 3.277 3.366 |
| VASP | supercell | pbesol | 300 eV | 59 | one point | -1 | −189.47541 | 1.448 1.566 3.272 3.362 |
| VASP | supercell | pbesol | 300 eV | 59 | one point | +1 | −193.07253 | 1.401 1.445 2.707 3.168 |
| VASP | supercell | pbesol | 300 eV | 59 | one point | -1 | −189.44673 | 1.450 1.552 3.200 3.379 |
| VASP | supercell | pbesol | 300 eV | 59 | one point |  | −190.94985 | 1.382 1.607 3.115 3.398; 1.394 1.407 1.838 3.138 |
| VASP | supercell | pbesol | 300 eV | 59 | one point |  | −190.95099 | 1.310 1.400 3.321 3.420; 1.313 1.355 1.490 3.348 |
| VASP | supercell | pbesol | 300 eV | 59 | one point |  | −190.95150 | 1.381 1.615 3.126 3.400; 1.391 1.406 1.848 3.149 |
| VASP | supercell | pbesol | 300 eV | 59 | one point | +2 | −194.52732 | 1.318 1.504 2.683 3.215; 1.305 1.351 1.634 2.699 |
| VASP | supercell | pbesol | 300 eV | 59 | one point | +2 | −194.52566 | 1.319 1.497 2.679 3.212; 1.307 1.351 1.627 2.695 |
| VASP | supercell | r2scan+rvv10 | 330 eV | 60 | one point |  | −660.56532 | 1.672 1.833 3.676 3.836 |
| VASP | supercell | r2scan+rvv10 | 330 eV | 59 | one point | +1 | −652.52465 | 1.579 1.608 3.062 3.508 |
| VASP | supercell | r2scan+rvv10 | 330 eV | 59 | one point | -1 | −648.60168 | 1.590 1.743 3.679 3.757 |
| VASP | supercell | r2scan+rvv10 | 330 eV | 59 | one point |  | −650.21769 | 1.537 1.678 3.463 3.784; 1.546 1.584 2.204 3.493 |
